# A search under pressure: KTlV6Ag2Au2O18

DFT here is VASP in r²SCAN+rVV10.

Au at 5 GPa, as DFT relaxed it:
Fm-3m; a 4.064, b 4.064, c 4.064, α 90.0, β 90.0, γ 90.0
Au 4b 0.500 0.000 0.000
Au has 12 neighbours at 2.87 Å.

VASP's OSZICAR for Au at 5 GPa, and the stress from its OUTCAR, to which the script adds a correction for the finite basis (the Pulay stress):
       N       E                     dE             d eps       ncg     rms          rms(c)
DAV:   1    -0.494329530486E+02   -0.49433E+02   -0.59510E-01  8040   0.126E+01    0.528E+00
DAV:   2    -0.494201887849E+02    0.12764E-01   -0.84858E-03  7920   0.176E+00    0.349E+00
DAV:   3    -0.494195471719E+02    0.64161E-03   -0.33742E-03  7928   0.841E-01    0.624E-01
DAV:   4    -0.494194254051E+02    0.12177E-03   -0.28047E-04  7376   0.450E-01    0.304E-02
DAV:   5    -0.494194350390E+02   -0.96339E-05   -0.14398E-05  6760   0.379E-02    0.184E-02
DAV:   6    -0.494194372263E+02   -0.21873E-05   -0.35149E-07  6280   0.139E-02    0.121E-03
DAV:   7    -0.494194372971E+02   -0.70846E-07   -0.77742E-08  3816   0.277E-03
   1 F= -.49419437E+02 E0= -.49418959E+02  d E =-.955955E-03
  in kB      51.37829    51.37829    51.37829     0.00000     0.00000     0.00000
  external pressure =       51.38 kB  Pullay stress =        0.00 kB

Tl2O3 at 5 GPa, as DFT relaxed it:
Pbcn; a 8.215, b 5.704, c 5.745, α 90.0, β 90.0, γ 90.0
Tl 8d 0.118 0.753 0.474
O 8d 0.352 0.889 0.607
O 4c 0.000 0.040 0.250
Tl has 6 O at 2.20–2.38 Å.

VASP's OSZICAR for Tl2O3 at 5 GPa, and the stress from its OUTCAR, to which the script adds a correction for the finite basis (the Pulay stress):
       N       E                     dE             d eps       ncg     rms          rms(c)
DAV:   1    -0.506259537157E+03   -0.50626E+03   -0.37001E+00  5952   0.183E+01    0.171E+00
DAV:   2    -0.506252430807E+03    0.71063E-02   -0.37235E-01  7488   0.512E+00    0.951E-01
DAV:   3    -0.506254768665E+03   -0.23379E-02   -0.33183E-02  7368   0.178E+00    0.512E-01
DAV:   4    -0.506256367454E+03   -0.15988E-02   -0.80524E-03  7168   0.716E-01    0.134E-01
DAV:   5    -0.506256576092E+03   -0.20864E-03   -0.98851E-04  7912   0.244E-01    0.422E-02
DAV:   6    -0.506256570041E+03    0.60510E-05   -0.63223E-05  5224   0.121E-01    0.163E-02
DAV:   7    -0.506256574394E+03   -0.43528E-05   -0.32987E-05  4960   0.423E-02
   1 F= -.50625657E+03 E0= -.50625638E+03  d E =-.384712E-03
  in kB      48.78015    47.66544    47.21378     0.00000    -0.00000     0.00000
  external pressure =       47.89 kB  Pullay stress =        0.00 kB

VAgO3 at 5 GPa, as DFT relaxed it:
P-1; a 3.548, b 7.576, c 8.887, α 102.8, β 96.5, γ 97.8
V 2i 0.104 0.213 0.764
V 2i 0.273 0.434 0.137
Ag 2i 0.492 0.857 0.593
Ag 1g 0.000 0.500 0.500
Ag 1d 0.500 0.000 0.000
O 2i 0.059 0.986 0.748
O 2i 0.635 0.277 0.806
O 2i 0.783 0.500 0.113
O 2i 0.664 0.597 0.684
O 2i 0.161 0.221 0.021
O 2i 0.938 0.772 0.424
V has 5 O at 1.65–2.16 Å, not counting any longer bonds; Ag has 4 to 6 O at 2.17–2.62 Å.

VASP's OSZICAR for VAgO3 at 5 GPa, and the stress from its OUTCAR, to which the script adds a correction for the finite basis (the Pulay stress):
       N       E                     dE             d eps       ncg     rms          rms(c)
DAV:   1    -0.246371157581E+03   -0.24637E+03   -0.64470E+00 14616   0.312E+01    0.900E+00
DAV:   2    -0.248911217076E+03   -0.25401E+01   -0.98261E+00 14808   0.757E+01    0.140E+01
DAV:   3    -0.245205090066E+03    0.37061E+01   -0.27572E+00 14696   0.362E+01    0.321E+00
DAV:   4    -0.245134636954E+03    0.70453E-01   -0.46450E-01 15240   0.781E+00    0.109E+00
DAV:   5    -0.245130373791E+03    0.42632E-02   -0.11748E-01 15392   0.338E+00    0.477E-01
DAV:   6    -0.245130955559E+03   -0.58177E-03   -0.11007E-02 14704   0.177E+00    0.458E-01
DAV:   7    -0.245129262118E+03    0.16934E-02   -0.37119E-03 14544   0.120E+00    0.265E-01
DAV:   8    -0.245129213452E+03    0.48666E-04   -0.25856E-03 14552   0.836E-01    0.166E-01
DAV:   9    -0.245128911440E+03    0.30201E-03   -0.63035E-04 15160   0.396E-01    0.640E-02
DAV:  10    -0.245128882645E+03    0.28796E-04   -0.34164E-04 14536   0.206E-01    0.185E-02
DAV:  11    -0.245128882677E+03   -0.32032E-07   -0.31675E-05  8992   0.941E-02
   1 F= -.24512888E+03 E0= -.24512888E+03  d E =-.290299E-41
  in kB      40.04082    39.68430    39.69560    -0.12157    -0.05246     0.15168
  external pressure =       39.81 kB  Pullay stress =        0.00 kB

V4Ag2O11 at 5 GPa, as DFT relaxed it:
C2/m; a 14.593, b 3.565, c 9.160, α 90.0, β 128.2, γ 90.0
V 4i 0.869 0.500 0.093
V 4i 0.154 0.000 0.649
Ag 4i 0.605 0.500 0.203
O 4i 0.011 0.500 0.224
O 4i 0.330 0.000 0.870
O 4i 0.186 0.000 0.512
O 2c 0.000 0.000 0.500
O 4i 0.161 0.500 0.716
O 4i 0.166 0.000 0.906
V has 5 O at 1.59–2.07 Å, not counting any longer bonds; Ag has 5 O at 2.29–2.33 Å.

VASP's OSZICAR for V4Ag2O11 at 5 GPa, and the stress from its OUTCAR, to which the script adds a correction for the finite basis (the Pulay stress):
       N       E                     dE             d eps       ncg     rms          rms(c)
DAV:   1    -0.201238071823E+03   -0.20124E+03   -0.44990E+00 11408   0.311E+01    0.593E+00
DAV:   2    -0.201970453597E+03   -0.73238E+00   -0.27372E+00 11864   0.441E+01    0.106E+01
DAV:   3    -0.200694403795E+03    0.12760E+01   -0.11307E+00 11888   0.319E+01    0.107E+00
DAV:   4    -0.200705730289E+03   -0.11326E-01   -0.13319E-01 12680   0.324E+00    0.735E-01
DAV:   5    -0.200703720288E+03    0.20100E-02   -0.22233E-02 11496   0.287E+00    0.377E-01
DAV:   6    -0.200703535123E+03    0.18517E-03   -0.52392E-03 11920   0.124E+00    0.278E-01
DAV:   7    -0.200702587244E+03    0.94788E-03   -0.10900E-03 11936   0.717E-01    0.992E-02
DAV:   8    -0.200702471670E+03    0.11557E-03   -0.67957E-04 11952   0.441E-01    0.357E-02
DAV:   9    -0.200702470723E+03    0.94686E-06   -0.83950E-05 11640   0.100E-01    0.306E-02
DAV:  10    -0.200702466008E+03    0.47160E-05   -0.36502E-06  5216   0.461E-02
   1 F= -.20070247E+03 E0= -.20070247E+03  d E =-.798343E-19
  in kB      39.22024    39.13882    39.07882     0.00000     0.00000     0.08474
  external pressure =       39.15 kB  Pullay stress =        0.00 kB

KV3O8 at 5 GPa, as DFT relaxed it:
P21/m; a 4.856, b 8.058, c 7.140, α 90.0, β 95.4, γ 90.0
K 2e 0.551 0.750 0.912
V 4f 0.938 0.050 0.701
V 2e 0.437 0.250 0.598
O 4f 0.197 0.085 0.508
O 2e 0.331 0.750 0.548
O 4f 0.606 0.091 0.768
O 4f 0.072 0.918 0.846
O 2e 0.089 0.250 0.785
K has 10 O at 2.65–2.95 Å; V has 5 O at 1.58–1.97 Å, not counting any longer bonds.

VASP's OSZICAR for KV3O8 at 5 GPa, and the stress from its OUTCAR, to which the script adds a correction for the finite basis (the Pulay stress):
       N       E                     dE             d eps       ncg     rms          rms(c)
DAV:   1    -0.269108825452E+03   -0.26911E+03   -0.94337E+00  7488   0.584E+01    0.153E+01
DAV:   2    -0.270368583364E+03   -0.12598E+01   -0.13964E+01  7800   0.867E+01    0.230E+01
DAV:   3    -0.264713569667E+03    0.56550E+01   -0.40293E+00  7168   0.682E+01    0.293E+00
DAV:   4    -0.264657360697E+03    0.56209E-01   -0.10688E+00  7816   0.801E+00    0.196E+00
DAV:   5    -0.264609545650E+03    0.47815E-01   -0.62097E-02  7792   0.432E+00    0.757E-01
DAV:   6    -0.264604684309E+03    0.48613E-02   -0.19430E-02  7664   0.207E+00    0.423E-01
DAV:   7    -0.264604899264E+03   -0.21495E-03   -0.68737E-03  8032   0.986E-01    0.302E-01
DAV:   8    -0.264604883089E+03    0.16175E-04   -0.11308E-03  7904   0.450E-01    0.220E-01
DAV:   9    -0.264604678537E+03    0.20455E-03   -0.55823E-04  7784   0.527E-01    0.922E-02
DAV:  10    -0.264604622404E+03    0.56134E-04   -0.19761E-04  7280   0.170E-01    0.148E-02
DAV:  11    -0.264604630164E+03   -0.77603E-05   -0.14280E-05  3856   0.612E-02    0.142E-02
DAV:  12    -0.264604634256E+03   -0.40925E-05   -0.12299E-05  3528   0.388E-02
   1 F= -.26460463E+03 E0= -.26460463E+03  d E =-.322278E-58
  in kB      41.09876    40.98258    40.60044     0.00000     0.00000     0.26648
  external pressure =       40.89 kB  Pullay stress =        0.00 kB
